# Powder patterns and thermal motion: MnAg2B12O21, polymorph S11

DFT here is VASP in r²SCAN+rVV10.

The nominal charges in MnAg2B12O21 are Mn +2, Ag +2, B +3 and O -2.

Conventional cell of polymorph S11 at 300 K, from DFT's static cell and the learned potential's expansion by zero-point and thermal motion together
| Space group | a (Å) | b | c | α (°) | β | γ |
| --- | --- | --- | --- | --- | --- | --- |
| P1 | 6.292 | 7.974 | 8.387 | 68.5 | 79.3 | 82.5 |

Its highest X-ray peaks from 2θ = 3.1° to 70°, simulated for a wavelength of 1.5406 Å and lines 0.12° wide, each given by the reflection that adds the most at its top, and how far the learned potential's own cell would shift that
| h k l | d (Å) | 2θ (°) | Peak's height (highest = 100) | Shift in 2θ (°) |
| --- | --- | --- | --- | --- |
| 0 0 1 | 7.717 | 11.46 | 66 | 0.00 |
| 1 0 1 | 5.212 | 17.00 | 35 | 0.02 |
| −1 1 1 | 4.141 | 21.44 | 32 | −0.44 |
| 1 2 1 | 3.553 | 25.04 | 36 | −0.21 |
| −1 2 1 | 3.104 | 28.74 | 100 | −0.71 |
| 1 0 −2 | 3.072 | 29.04 | 43 | −0.15 |

Mean square displacements in S11 at 300 K, in the learned potential (Å²)
| B | O | Mn | Ag |
| --- | --- | --- | --- |
| 0.0100 | 0.0139 | 0.0074 | 0.0343 |

Limits and warnings
Texture, absorption, anomalous scattering and diffuse scattering are left out.
The neutron pattern is the nuclei's alone, with no magnetic lines.
Neutrons are strongly absorbed by natural B, and that absorption is left out.
For Ag in S11 62% of the rms force isn't harmonic at 600 K, so that element's motion is rough from there.
No separate long-range electric term is added to the phonons, so the splitting of longitudinal from transverse optical modes is missing at Γ and rough near it.
Fluorescence from Mn would raise the background at this wavelength (copper Kα₁).
